# Excerpts of the DFT runs: TlPd2Cl5

Calculated with VASP (r²SCAN+rVV10).

The nominal charges in TlPd2Cl5 are Tl +1, Pd +2 and Cl -1.

VASP, the last line of OSZICAR for every state that had DFT:
polymorph S1, state S3, 16 atoms: 1 F= -.26022453E+03 E0= -.26022453E+03  d E =-.560418E-28
    E0 / atoms = -260.22453 / 16 = -16.26403 eV
polymorph S1, state S1, 16 atoms: 1 F= -.26022427E+03 E0= -.26022427E+03  d E =-.443422E-33
    E0 / atoms = -260.22427 / 16 = -16.26402 eV
polymorph S4, state S4, 16 atoms: 1 F= -.26017050E+03 E0= -.26017050E+03  d E =-.127584E-47
    E0 / atoms = -260.17050 / 16 = -16.26066 eV
polymorph S10, state S10, 16 atoms: 1 F= -.26012929E+03 E0= -.26012929E+03  d E =-.154521E-13
    E0 / atoms = -260.12929 / 16 = -16.25808 eV
polymorph S7, state S7, 32 atoms: 1 F= -.52018055E+03 E0= -.52018055E+03  d E =-.367001E-31
    E0 / atoms = -520.18055 / 32 = -16.25564 eV
polymorph S8, state S8, 16 atoms: 1 F= -.26008063E+03 E0= -.26008063E+03  d E =-.352135E-68
    E0 / atoms = -260.08063 / 16 = -16.25504 eV
polymorph S9, state S9, 32 atoms: 1 F= -.52012396E+03 E0= -.52012396E+03  d E =-.113612E-78
    E0 / atoms = -520.12396 / 32 = -16.25387 eV
polymorph S17, state S17, 16 atoms: 1 F= -.26004007E+03 E0= -.26004007E+03  d E =-.953623E-36
    E0 / atoms = -260.04007 / 16 = -16.25250 eV
polymorph S16, state S16, 16 atoms: 1 F= -.26002793E+03 E0= -.26002793E+03  d E =-.164481E-37
    E0 / atoms = -260.02793 / 16 = -16.25175 eV
polymorph S11, state S11, 16 atoms: 1 F= -.26000276E+03 E0= -.26000276E+03  d E =-.239159E-18
    E0 / atoms = -260.00276 / 16 = -16.25017 eV
polymorph S12, state S12, 16 atoms: 1 F= -.26000218E+03 E0= -.26000218E+03  d E =-.241938E-26
    E0 / atoms = -260.00218 / 16 = -16.25014 eV
polymorph S6, state S6, 16 atoms: 1 F= -.25998749E+03 E0= -.25998749E+03  d E =-.124504E-83
    E0 / atoms = -259.98749 / 16 = -16.24922 eV
polymorph S5, state S5, 16 atoms: 1 F= -.25998676E+03 E0= -.25998676E+03  d E =-.460301E-82
    E0 / atoms = -259.98676 / 16 = -16.24917 eV

VASP's OSZICAR for state S1:
       N       E                     dE             d eps       ncg     rms          rms(c)
DAV:   1    -0.260373518752E+03   -0.26037E+03   -0.34242E+00  7480   0.177E+01    0.344E+00
DAV:   2    -0.260215263187E+03    0.15826E+00   -0.68418E-01  9496   0.121E+01    0.198E+00
DAV:   3    -0.260222451284E+03   -0.71881E-02   -0.10050E-01  8576   0.241E+00    0.148E+00
DAV:   4    -0.260226499601E+03   -0.40483E-02   -0.34777E-02 10792   0.171E+00    0.422E-01
DAV:   5    -0.260224204812E+03    0.22948E-02   -0.63712E-03  8240   0.104E+00    0.238E-01
DAV:   6    -0.260224255087E+03   -0.50275E-04   -0.30467E-03 10480   0.347E-01    0.684E-02
DAV:   7    -0.260224263371E+03   -0.82842E-05   -0.23495E-04  8720   0.143E-01    0.322E-02
DAV:   8    -0.260224269568E+03   -0.61967E-05   -0.31343E-05  7080   0.357E-02    0.178E-02
DAV:   9    -0.260224270469E+03   -0.90101E-06   -0.27122E-06  3640   0.226E-02
   1 F= -.26022427E+03 E0= -.26022427E+03  d E =-.443422E-33

VASP's OUTCAR for state S1, positions and forces, with the atoms in the order Cl Cl Cl Cl Cl Cl Cl Cl Cl Cl Pd Pd Pd Pd Tl Tl:
 POSITION                                       TOTAL-FORCE (eV/Angst)
 -----------------------------------------------------------------------------------
      5.03120      5.40382      0.88456         0.011430      0.000937      0.005857
      4.71004     -0.27581      3.81295         0.004066      0.000761     -0.013016
      2.32916     -0.36234      1.59180        -0.004205     -0.005994      0.006336
      3.65368      3.13816      4.18980         0.002321     -0.000700     -0.000676
     -0.14078     -1.60443      7.84652        -0.011430     -0.000937     -0.005857
      1.23674      0.66122      4.54128        -0.002321      0.000700      0.000676
      1.57660      3.13805      1.72724         0.002060      0.000291      0.003394
      3.31382      0.66133      7.00384        -0.002060     -0.000291     -0.003394
      0.18038      4.07519      4.91813        -0.004066     -0.000761      0.013016
      2.56126      4.16172      7.13928         0.004205      0.005994     -0.006336
      2.20471     -0.99525      5.84469        -0.011248     -0.010692     -0.003578
      2.68571      4.79463      2.88639         0.011248      0.010692      0.003578
      0.28353     -0.36772      2.68922        -0.000851     -0.002543      0.006170
      4.60689      4.16710      6.04186         0.000851      0.002543     -0.006170
      4.76982      2.17644      1.12471         0.003014     -0.001005      0.003111
      0.12059      1.62295      7.60636        -0.003014      0.001005     -0.003111
 -----------------------------------------------------------------------------------
    total drift:                                0.000000     -0.000000      0.000000
